# A search for the first reaction for S8: Bi3SbW3I32

Its self-consistent runs, the preliminary ones and those for corrections included. Energies and band edges depend on the cutoff and k-points, and different programs and functionals share no zero
| Program | Functional | Cutoff (eV) | Cell | Å³/atom | k-points | Energy (eV) | Pressure (GPa) | Largest force (eV/Å) |
| --- | --- | --- | --- | --- | --- | --- | --- | --- |
| VASP | r2scan+rvv10 (spin) | 500 | Bi2I6 | 45.795 | 4 | −265.84013 |  | 0.0182 |
| VASP | r2scan+rvv10 | 600 | Bi2I6 | 43.765 | 4 | −265.86075 | 0.008 | 0.0014 |
| VASP | r2scan+rvv10 | 600 | Bi2I6 | 43.765 | 14 | −265.89351 | −0.075 | 0.0203 |
| VASP | r2scan+rvv10 (spin) | 500 | Sb2I6 | 43.775 | 4 | −199.60523 |  | 0.0368 |
| VASP | r2scan+rvv10 | 600 | Sb2I6 | 41.513 | 4 | −199.65513 | −0.008 | 0.0023 |
| VASP | r2scan+rvv10 | 600 | Sb2I6 | 41.513 | 14 | −199.65656 | −0.012 | 0.0052 |
| VASP | r2scan+rvv10 (spin) | 500 | I28W12 | 39.461 | 3 | −1326.93470 |  | 0.1435 |
| VASP | r2scan+rvv10 | 600 | I28W12 | 35.588 | 2 | −1327.48068 | 0.031 | 0.0164 |
| VASP | r2scan+rvv10 | 600 | I28W12 | 35.570 | 3 | −1327.52209 | 0.028 | 0.0330 |
| VASP | r2scan+rvv10 (spin) | 500 | I28W12 | 35.570 | 3 | −1327.39519 |  | 0.0319 |
| VASP | r2scan+rvv10 | 500 | I28W12 | 35.570 | 3 | −1327.39520 |  | 0.0326 |
| VASP | r2scan+rvv10 | 600 | I28W12 | 35.570 | 8 | −1327.53873 | 0.008 | 0.0524 |
| VASP | r2scan+rvv10 (spin) | 500 | Pt8I32 | 37.440 | 3 | −1193.79534 |  | 0.0998 |
| VASP | r2scan+rvv10 | 600 | Pt8I32 | 35.059 | 3 | −1194.17066 | 0.003 | 0.0079 |
| VASP | r2scan+rvv10 | 600 | Pt8I32 | 35.059 | 14 | −1194.18782 | 0.006 | 0.0238 |
| VASP | r2scan+rvv10 | 600 | Pt8I32 | 35.059 | 8 | −1194.18730 | 0.005 | 0.0238 |
| VASP | r2scan+rvv10 (spin) | 500 | Bi1I6Sb1 | 44.889 | 7 | −232.70914 |  | 0.0393 |
| VASP | r2scan+rvv10 | 600 | Bi1I6Sb1 | 42.667 | 6 | −232.76162 | 0.016 | 0.0069 |
| VASP | r2scan+rvv10 | 600 | Bi1I6Sb1 | 42.667 | 24 | −232.75521 | 0.008 | 0.0222 |
